# A search for the first reaction for S2: La2Cr5O18

Its self-consistent runs, the preliminary ones and those for corrections included. Energies and band edges depend on the cutoff and k-points, and different programs and functionals share no zero
| Program | Functional | Cutoff (eV) | Cell | Å³/atom | k-points | Energy (eV) | Pressure (GPa) | Largest force (eV/Å) |
| --- | --- | --- | --- | --- | --- | --- | --- | --- |
| VASP | r2scan+rvv10 (spin) | 500 | O8 | 12.975 | 12 | −45.84282 |  | 0.6843 |
| VASP | r2scan+rvv10 (spin) | 600 | O8 | 16.454 | 12 | −46.56325 | 0.070 | 0.0352 |
| VASP | r2scan+rvv10 (spin) | 600 | O8 | 16.393 | 9 | −46.56359 | 0.007 | 0.0042 |
| VASP | r2scan+rvv10 | 500 | O8 | 16.393 | 9 | −40.87265 |  | 0.2181 |
| VASP | r2scan+rvv10 (spin) | 500 | O8 | 16.393 | 9 | −46.54343 |  | 0.1065 |
| VASP | r2scan+rvv10 (spin) | 500 | O8 | 16.393 | 9 | −46.54144 |  | 0.0978 |
| VASP | r2scan+rvv10 (spin) | 500 | O16 | 16.393 | 9 | −93.06972 |  | 0.0945 |
| VASP | r2scan+rvv10 (spin) | 500 | O16 | 16.393 | 10 | −93.08538 |  | 0.0902 |
| VASP | r2scan+rvv10 (spin) | 600 | O8 | 16.393 | 26 | −46.56325 | −0.108 | 0.0045 |
| VASP | r2scan+rvv10 (spin) | 500 | O8 | 12.975 | 24 | −45.84319 |  | 0.6848 |
| VASP | r2scan+rvv10 (spin) | 500 | O8 | 12.975 | 24 | −46.15198 |  | 0.6853 |
| VASP | r2scan+rvv10 (spin) | 500 | O16 | 12.975 | 22 | −92.15458 |  | 0.7489 |
| VASP | r2scan+rvv10 (spin) | 500 | Cr2O4 | 9.446 | 15 | −69.44684 |  | 0.5802 |
| VASP | r2scan+rvv10 (spin) | 600 | Cr2O4 | 9.347 | 24 | −69.55404 | 0.159 | 0.0104 |
| VASP | r2scan+rvv10 | 500 | Cr2O4 | 9.347 | 36 | −67.06453 |  | 0.4733 |
| VASP | r2scan+rvv10 (spin) | 500 | Cr2O4 | 9.347 | 36 | −69.50842 |  | 0.0402 |
| VASP | r2scan+rvv10 (spin) | 500 | Cr2O4 | 9.347 | 36 | −69.07031 |  | 0.0189 |
| VASP | r2scan+rvv10 (spin) | 500 | Cr4O8 | 9.347 | 27 | −138.33828 |  | 0.5509 |
| VASP | r2scan+rvv10 (spin) | 500 | Cr2O4 | 9.347 | 36 | −69.50250 |  | 0.0164 |
| VASP | r2scan+rvv10 (spin) | 500 | Cr4O8 | 9.347 | 28 | −138.38355 |  | 0.1858 |
| VASP | r2scan+rvv10 (spin) | 500 | Cr4O8 | 9.347 | 20 | −138.32255 |  | 0.5491 |
| VASP | r2scan+rvv10 (spin) | 500 | Cr2O4 | 10.667 | 33 | −68.79815 |  | 0.2760 |
| VASP | r2scan+rvv10 (spin) | 500 | Cr2O4 | 10.667 | 33 | −68.33418 |  | 0.6252 |
| VASP | r2scan+rvv10 (spin) | 500 | Cr4O8 | 10.667 | 18 | −136.88034 |  | 0.5671 |
| VASP | r2scan+rvv10 (spin) | 600 | Cr4O8 | 9.329 | 15 | −138.52762 | 0.013 | 0.0085 |
| VASP | r2scan+rvv10 (spin) | 600 | Cr2O4 | 9.347 | 90 | −69.55144 | 0.165 | 0.0389 |
| VASP | r2scan+rvv10 (spin) | 600 | Cr4O8 | 9.329 | 50 | −138.52613 | 0.019 | 0.0126 |
| VASP | r2scan+rvv10 (spin) | 500 | La4Cr2O12 | 14.199 | 9 | −274.66912 |  | 0.3532 |
| VASP | r2scan+rvv10 | 600 | La4Cr2O12 | 14.051 | 7 | −274.71534 | 0.109 | 0.0179 |
| VASP | r2scan+rvv10 | 600 | La4Cr2O12 | 14.051 | 35 | −274.71527 | 0.309 | 0.0174 |
| VASP | r2scan+rvv10 (spin) | 500 | Cr2O4 | 9.441 | 15 | −69.49959 |  | 0.0066 |
| VASP | r2scan+rvv10 (spin) | 600 | Cr2O4 | 9.351 | 24 | −69.55397 | 0.070 | 0.0089 |
| VASP | r2scan+rvv10 | 500 | Cr2O4 | 9.351 | 36 | −67.06225 |  | 0.4787 |
| VASP | r2scan+rvv10 (spin) | 500 | Cr2O4 | 9.351 | 36 | −69.50835 |  | 0.0331 |
| VASP | r2scan+rvv10 (spin) | 500 | Cr2O4 | 9.351 | 36 | −69.07006 |  | 0.0234 |
| VASP | r2scan+rvv10 (spin) | 500 | Cr4O8 | 9.351 | 18 | −138.33702 |  | 0.5544 |
| VASP | r2scan+rvv10 (spin) | 500 | Cr2O4 | 9.351 | 36 | −69.50260 |  | 0.0087 |
| VASP | r2scan+rvv10 (spin) | 500 | Cr4O8 | 9.351 | 28 | −138.38333 |  | 0.1787 |
| VASP | r2scan+rvv10 (spin) | 500 | Cr4O8 | 9.351 | 20 | −138.32241 |  | 0.5362 |
| VASP | r2scan+rvv10 (spin) | 500 | Cr2O4 | 10.671 | 33 | −68.79477 |  | 0.2729 |
| VASP | r2scan+rvv10 (spin) | 500 | Cr2O4 | 10.671 | 33 | −68.33126 |  | 0.6326 |
| VASP | r2scan+rvv10 (spin) | 500 | Cr4O8 | 10.671 | 18 | −136.87305 |  | 0.5642 |
| VASP | r2scan+rvv10 (spin) | 600 | Cr2O4 | 9.351 | 90 | −69.55148 | 0.059 | 0.0321 |
| VASP | r2scan+rvv10 (spin) | 500 | La2Cr2O8 | 15.032 | 6 | −171.89046 |  | 0.1850 |
| VASP | r2scan+rvv10 (spin) | 600 | La2Cr2O8 | 14.815 | 6 | −171.94965 | 0.084 | 0.0098 |
| VASP | r2scan+rvv10 (spin) | 600 | La2Cr2O8 | 14.815 | 22 | −171.95066 | 0.092 | 0.0097 |
| VASP | r2scan+rvv10 | 500 | La2Cr2O8 | 14.815 | 9 | −171.14293 |  | 0.2483 |
| VASP | r2scan+rvv10 (spin) | 500 | La2Cr2O8 | 14.815 | 9 | −171.91254 |  | 0.0075 |
| VASP | r2scan+rvv10 (spin) | 500 | La2Cr2O8 | 14.815 | 9 | −171.93600 |  | 0.0214 |
| VASP | r2scan+rvv10 (spin) | 500 | La4Cr4O16 | 14.815 | 14 | −343.83373 |  | 0.0179 |
| VASP | r2scan+rvv10 (spin) | 500 | La2Cr2O8 | 14.815 | 13 | −171.90978 |  | 0.0078 |
| VASP | r2scan+rvv10 (spin) | 500 | La2Cr2O8 | 16.906 | 13 | −170.45986 |  | 1.6157 |
| VASP | r2scan+rvv10 (spin) | 500 | La2Cr2O8 | 16.906 | 13 | −170.40031 |  | 1.5952 |
| VASP | r2scan+rvv10 (spin) | 500 | La4Cr4O16 | 16.906 | 14 | −341.03152 |  | 1.6682 |
| VASP | r2scan+rvv10 (spin) | 600 | La2Cr2O8 | 14.815 | 18 | −171.97441 | 0.001 | 0.0178 |
| VASP | r2scan+rvv10 | 600 | O1H2 | 650.000 | 1 | −15.06426 | −0.002 | 0.0012 |
| VASP | r2scan+rvv10 (spin) | 500 | H24O12 | 7.553 | 6 | −189.25167 |  | 0.1471 |
| VASP | r2scan+rvv10 | 600 | H24O12 | 7.623 | 6 | −189.36404 | 0.038 | 0.0118 |
| VASP | r2scan+rvv10 | 600 | H24O12 | 7.623 | 16 | −189.36405 | −0.232 | 0.0119 |
| VASP | r2scan+rvv10 (spin) | 500 | H24O12 | 7.799 | 6 | −189.14530 |  | 0.1302 |
| VASP | r2scan+rvv10 | 600 | H24O12 | 7.701 | 6 | −189.29033 | 0.054 | 0.0072 |
| VASP | r2scan+rvv10 | 600 | H24O12 | 7.701 | 18 | −189.29000 | −0.189 | 0.0077 |
| VASP | r2scan+rvv10 (spin) | 500 | H8O4 | 6.227 | 12 | −63.04217 |  | 0.1829 |
| VASP | r2scan+rvv10 | 600 | H8O4 | 6.065 | 12 | −63.09342 | 0.128 | 0.0228 |
| VASP | r2scan+rvv10 | 600 | H8O4 | 6.065 | 40 | −63.09315 | −0.150 | 0.0230 |
| VASP | r2scan+rvv10 (spin) | 500 | Cr4H12O12 | 7.411 | 6 | −220.67665 |  | 0.3306 |
| VASP | r2scan+rvv10 (spin) | 600 | Cr4H12O12 | 7.293 | 6 | −220.82732 | −0.076 | 0.0276 |
| VASP | r2scan+rvv10 | 500 | Cr4H12O12 | 7.293 | 6 | −209.96552 |  | 0.6065 |
| VASP | r2scan+rvv10 (spin) | 500 | Cr4H12O12 | 7.293 | 6 | −220.72107 |  | 0.0501 |
| VASP | r2scan+rvv10 (spin) | 500 | Cr4H12O12 | 7.293 | 6 | −220.71130 |  | 0.0477 |
| VASP | r2scan+rvv10 (spin) | 500 | Cr4H12O12 | 7.293 | 14 | −220.70978 |  | 0.0552 |
| VASP | r2scan+rvv10 (spin) | 600 | Cr4H12O12 | 7.293 | 23 | −220.82632 | −0.094 | 0.0275 |
| VASP | r2scan+rvv10 (spin) | 500 | La4Cr4H4O20 | 13.242 | 7 | −389.85077 |  | 0.4331 |
| VASP | r2scan+rvv10 | 600 | La4Cr4H4O20 | 12.893 | 6 | −390.05612 | −0.153 | 0.0176 |
| VASP | r2scan+rvv10 | 600 | La4Cr4H4O20 | 12.893 | 24 | −390.05540 | −0.209 | 0.0172 |
| VASP | r2scan+rvv10 (spin) | 500 | Cr2O6 | 15.388 | 14 | −80.70137 |  | 0.6611 |
| VASP | r2scan+rvv10 | 600 | Cr2O6 | 13.752 | 12 | −80.84548 | 0.006 | 0.0144 |
| VASP | r2scan+rvv10 | 600 | Cr2O6 | 13.750 | 12 | −80.84603 | −0.017 | 0.0023 |
| VASP | r2scan+rvv10 | 600 | Cr2O6 | 13.750 | 40 | −80.84599 | −0.045 | 0.0028 |
| VASP | r2scan+rvv10 (spin) | 500 | Cr2O6 | 15.388 | 32 | −80.69974 |  | 0.6606 |
| VASP | r2scan+rvv10 (spin) | 500 | Cr2O6 | 15.388 | 32 | −80.69974 |  | 0.6578 |
| VASP | r2scan+rvv10 | 500 | Cr2O6 | 13.750 | 14 | −80.79519 |  | 0.0314 |
| VASP | r2scan+rvv10 (spin) | 500 | Cr4O12 | 15.388 | 22 | −161.42818 |  | 0.6687 |
| VASP | r2scan+rvv10 (spin) | 500 | Cr2H8O10 | 10.442 | 10 | −142.55167 |  | 0.7841 |
| VASP | r2scan+rvv10 | 600 | Cr2H8O10 | 10.522 | 8 | −143.43488 | 0.012 | 0.0354 |
| VASP | r2scan+rvv10 | 600 | Cr2H8O10 | 10.461 | 8 | −143.43674 | 0.010 | 0.0180 |
| VASP | r2scan+rvv10 | 600 | Cr2H8O10 | 10.461 | 33 | −143.43622 | −0.079 | 0.0181 |
| VASP | r2scan+rvv10 (spin) | 500 | Cr2H8O10 | 10.442 | 28 | −142.55272 |  | 0.7849 |
| VASP | r2scan+rvv10 (spin) | 500 | Cr2H8O10 | 10.442 | 28 | −142.55273 |  | 0.7851 |
| VASP | r2scan+rvv10 | 500 | Cr2H8O10 | 10.461 | 10 | −143.35467 |  | 0.0557 |
| VASP | r2scan+rvv10 (spin) | 500 | Cr4H16O20 | 10.442 | 14 | −285.12384 |  | 0.7938 |
| VASP | r2scan+rvv10 (spin) | 500 | Cr2H8O10 | 10.442 | 28 | −142.55237 |  | 0.7848 |
| VASP | r2scan+rvv10 (spin) | 500 | Cr2O4 | 9.461 | 24 | −69.47463 |  | 0.1283 |
| VASP | r2scan+rvv10 (spin) | 600 | Cr2O4 | 9.354 | 35 | −69.55399 | −0.039 | 0.0063 |
| VASP | r2scan+rvv10 | 500 | Cr2O4 | 9.354 | 54 | −67.06571 |  | 0.4992 |
| VASP | r2scan+rvv10 (spin) | 500 | Cr2O4 | 9.354 | 54 | −69.51106 |  | 0.0340 |
| VASP | r2scan+rvv10 (spin) | 500 | Cr2O4 | 9.354 | 54 | −69.06635 |  | 0.0327 |
| VASP | r2scan+rvv10 (spin) | 500 | Cr4O8 | 9.354 | 27 | −138.34040 |  | 0.5396 |
| VASP | r2scan+rvv10 (spin) | 500 | Cr2O4 | 9.354 | 54 | −69.50243 |  | 0.0241 |
| VASP | r2scan+rvv10 (spin) | 500 | Cr4O8 | 9.354 | 35 | −138.38246 |  | 0.1920 |
| VASP | r2scan+rvv10 (spin) | 500 | Cr2O4 | 9.354 | 56 | −69.50778 |  | 0.0486 |
| VASP | r2scan+rvv10 (spin) | 500 | Cr4O8 | 9.354 | 30 | −138.32632 |  | 0.5344 |
| VASP | r2scan+rvv10 (spin) | 500 | Cr2O4 | 10.674 | 48 | −68.79099 |  | 0.2787 |
| VASP | r2scan+rvv10 (spin) | 500 | Cr2O4 | 10.674 | 48 | −68.32616 |  | 0.6172 |
| VASP | r2scan+rvv10 (spin) | 500 | Cr4O8 | 10.674 | 26 | −136.86800 |  | 0.5656 |
| VASP | r2scan+rvv10 (spin) | 600 | Cr4O8 | 9.326 | 20 | −138.52359 | 0.123 | 0.0120 |
| VASP | r2scan+rvv10 (spin) | 600 | Cr2O4 | 9.354 | 144 | −69.55137 | −0.036 | 0.0465 |
| VASP | r2scan+rvv10 (spin) | 600 | Cr4O8 | 9.326 | 80 | −138.52582 | 0.092 | 0.0137 |
| VASP | r2scan+rvv10 (spin) | 500 | Cr6O16 | 14.453 | 9 | −230.73241 |  | 0.7393 |
| VASP | r2scan+rvv10 (spin) | 600 | Cr6O16 | 13.219 | 10 | −231.09892 | 0.117 | 0.0313 |
| VASP | r2scan+rvv10 (spin) | 600 | Cr6O16 | 13.161 | 10 | −231.10022 | −0.008 | 0.0127 |
| VASP | r2scan+rvv10 (spin) | 600 | Cr6O16 | 13.161 | 30 | −231.10197 | −0.021 | 0.0154 |
| VASP | r2scan+rvv10 | 500 | Cr6O16 | 13.161 | 12 | −228.99879 |  | 1.1918 |
| VASP | r2scan+rvv10 (spin) | 500 | Cr6O16 | 13.161 | 12 | −230.96935 |  | 0.0170 |
| VASP | r2scan+rvv10 (spin) | 500 | Cr6O16 | 13.161 | 12 | −230.94040 |  | 0.1139 |
| VASP | r2scan+rvv10 (spin) | 500 | Cr6O16 | 13.161 | 12 | −230.94041 |  | 0.1141 |
| VASP | r2scan+rvv10 (spin) | 500 | Cr6O16 | 13.161 | 12 | −230.96936 |  | 0.0177 |
| VASP | r2scan+rvv10 (spin) | 500 | Cr6O16 | 15.019 | 16 | −228.42927 |  | 3.4541 |
| VASP | r2scan+rvv10 (spin) | 500 | Cr6O16 | 15.019 | 16 | −228.41108 |  | 3.4720 |
| VASP | r2scan+rvv10 (spin) | 500 | Cr6O16 | 15.019 | 16 | −228.36337 |  | 3.4572 |
| VASP | r2scan+rvv10 (spin) | 500 | Cr6O16 | 15.019 | 16 | −228.44571 |  | 3.4568 |
| VASP | r2scan+rvv10 (spin) | 600 | Cr6O16 | 13.161 | 20 | −231.10186 | −0.027 | 0.0170 |
